# Phonons of Au in DFT: TlAgAs3AuO9

Calculated with VASP (r²SCAN+rVV10) and phonopy.

## The displacements

| Run | Atom | Displacement (Å) | Energy above the undisplaced cell (meV) | Restoring force over displacement (eV/Å²) | Electronic steps |
| --- | --- | --- | --- | --- | --- |
| 1 | Au 1 | −0.0047 −0.0189 −0.0047 | 1.22 | 6.091 | 9 |
| 2 | Au 1 | 0.0047 0.0189 0.0047 | 1.22 | 6.094 | 9 |

## The run that the report quotes

```
DAV:   3    -0.133454512778E+04   -0.17550E-01   -0.38417E-01 22836   0.292E+00    0.127E+00
DAV:   4    -0.133452304022E+04    0.22088E-01   -0.91323E-02 22952   0.197E+00    0.192E-01
DAV:   5    -0.133452383387E+04   -0.79365E-03   -0.37080E-03 22716   0.490E-01    0.103E-01
DAV:   6    -0.133452396794E+04   -0.13407E-03   -0.25777E-04 24102   0.111E-01    0.311E-02
DAV:   7    -0.133452399793E+04   -0.29987E-04   -0.23279E-05 20782   0.275E-02    0.122E-02
DAV:   8    -0.133452400115E+04   -0.32224E-05   -0.11940E-06  8862   0.110E-02    0.794E-03
DAV:   9    -0.133452400154E+04   -0.39545E-06   -0.10146E-06  8118   0.673E-03
   1 F= -.13345240E+04 E0= -.13345023E+04  d E =-.434809E-01
```

```
  FREE ENERGIE OF THE ION-ELECTRON SYSTEM (eV)
  ---------------------------------------------------
  free  energy   TOTEN  =     -1334.52400154 eV

  energy  without entropy=    -1334.48052060  energy(sigma->0) =    -1334.50226107
 POSITION                                       TOTAL-FORCE (eV/Angst)
 -----------------------------------------------------------------------------------
     -2.04666     -8.18666     -2.04666        -0.027500     -0.115530     -0.027500
     -2.05138     -6.15414     -0.00000        -0.001663      0.024067      0.027283
     -2.05138     -4.10276      2.05138        -0.000032     -0.001337     -0.001833
     -2.05138     -2.05138      4.10276        -0.000321      0.000725     -0.000321
     -4.10276     -8.20552      4.10276         0.001790     -0.001129     -0.000009
     -6.15414     -2.05138     -0.00000         0.009799     -0.007248      0.009799
     -6.15414     -0.00000      2.05138        -0.000508     -0.001475      0.001324
     -0.00000     -4.10276      4.10276        -0.001730      0.011741     -0.016764
     -2.05138    -10.25689      4.10276         0.000074      0.006103      0.000074
     -2.05138     -2.05138      0.00000         0.024702      0.021853     -0.002651
     -4.10276     -2.05138      2.05138        -0.001108      0.000166     -0.001108
     -4.10276     -0.00000      4.10276        -0.000917     -0.007403     -0.000020
     -6.15414     -6.15414      4.10276         0.027283      0.024067     -0.001663
     -6.15414      2.05138      0.00000        -0.000443      0.005701     -0.000443
     -0.00000     -2.05138      2.05138        -0.001493      0.012036     -0.016643
     -4.10276     -0.00000      0.00000         0.001324     -0.001475     -0.000508
     -4.10276      2.05138      2.05138        -0.000138      0.001172     -0.000138
     -6.15414     -4.10276      2.05138         0.000076     -0.000024     -0.000761
     -2.05138     -0.00000      2.05138        -0.000020     -0.007403     -0.000917
     -4.10276     -6.15414      2.05138         0.000188      0.000493      0.000188
     -4.10276     -4.10276      4.10276        -0.001833     -0.001337     -0.000032
     -2.05138     -8.20552      2.05138        -0.000009     -0.001129      0.001790
     -2.05138     -6.15414      4.10276         0.009296     -0.008241      0.009296
     -2.05138      2.05138      0.00000        -0.016764      0.011741     -0.001730
     -6.15414     -2.05138      4.10276        -0.002651      0.021853      0.024702
     -4.10276      4.10276      0.00000        -0.016643      0.012036     -0.001493
     -4.10276     -4.10276     -0.00000        -0.000761     -0.000024      0.000076
 -----------------------------------------------------------------------------------
    total drift:                               -0.000022      0.000244     -0.000022
```

## Frequencies at the wave vectors that the supercell holds, in THz

(0.333, 0.333, 0.333): 1.44 1.44 3.79

(−0.444, −0.111, −0.111): 1.53 1.83 4.01

(0.111, −0.222, −0.222): 1.73 1.73 3.54

(0.000, 0.333, −0.333): 2.01 3.40 3.49

(−0.222, 0.444, 0.444): 2.22 2.90 3.95
